# Inelastic neutron scattering: Mg2SbP3O12, polymorph S4

The nominal charges in Mg2SbP3O12 are Mg +2, Sb +5, P +5 and O -2.

Inelastic neutron scattering of polymorph S4: peaks of a powder's coherent one-phonon spectrum at 20 K, from the learned potential's phonons, averaged over Q from 2 to 10 1/Å
A peak is a bin, 1.31 meV wide, that stands over three combined standard errors above the dip between it and any higher one. The search starts after the first bin that lies wholly above 0.1 THz, and at most the ten highest are listed.
| Energy (meV) | THz | S (fm² per meV and atom) | Standard error of S over ten batches of directions |
| --- | --- | --- | --- |
| 8.5 | 2.06 | 0.0887 | ±0.0019 |
| 19.0 | 4.59 | 0.0976 | ±0.0013 |
| 24.2 | 5.85 | 0.0881 | ±0.0018 |
| 36.0 | 8.70 | 0.0482 | ±0.0012 |
| 43.8 | 10.60 | 0.0243 | ±0.0005 |
| 53.0 | 12.81 | 0.0474 | ±0.0009 |
| 58.2 | 14.08 | 0.0304 | ±0.0005 |
| 70.0 | 16.92 | 0.0282 | ±0.0005 |
| 81.8 | 19.77 | 0.0201 | ±0.0004 |
| 126.2 | 30.52 | 0.0217 | ±0.0003 |

Limits and warnings
The bars cover the sampling alone. Incoherent scattering, absorption, scattering by several phonons and the modes' widths are left out, as is which Q and E an instrument can reach.
For Mg in S4 50% of the rms force isn't harmonic at 600 K, so that element's motion is rough from there.
No separate long-range electric term is added to the phonons, so the splitting of longitudinal from transverse optical modes is missing at Γ and rough near it.

Wall time and hardware
The phonons, the pair distributions and the neutron spectra together, in the learned potential, for S4 (36 atoms in the cell): 54 s on one H100 and 20 CPU cores, both shared with up to five other calculations.
